# Tests for magnetic moments: BaSrMo3PbO9

The nominal charges in BaSrMo3PbO9 are Ba +2, Sr +2, Mo +4, Pb +2 and O -2.

Our DFT code, spin-polarised r²SCAN+U with U in eV of Mo 3.42, polymorph F2 (state F2-219), seeded moments: free atoms (some lines and columns)
Crystal: 60 atoms, lattice volume = 768.459 Å³
Starting moments: Σ|m| = 24 μB on 12 of 60 sites
SCF iter   1: F=-165732.518915 eV  dr2=1.60e2  M=13.634 μB ∫|m|=16.793 μB
SCF iter   2: F=-165797.931435 eV  dr2=6.89e1  M=11.953 μB ∫|m|=15.532 μB
SCF iter   9: F=-165839.726932 eV  dr2=1.03e-1  M=12.000 μB ∫|m|=14.706 μB
SCF iter  17: F=-165840.771826 eV  dr2=9.24e-7  M=12.000 μB ∫|m|=13.312 μB
SCF converged after 17 iterations
Magnetization: 12.0000 μB (266.0000 up, 254.0000 down)
Absolute magnetization: 13.3942 μB (∫|ρ↑−ρ↓|, with the PAW one-centre terms)
E sigma→0 (E₀):  -165840.771826 eV

Our DFT code, spin-polarised r²SCAN+U with U in eV of Mo 3.42, polymorph F2 (state F2-219), seeded moments: nominal charges (some lines and columns)
Crystal: 60 atoms, lattice volume = 768.459 Å³
Starting moments: Σ|m| = 22.8 μB on 12 of 60 sites
SCF iter   1: dr2=1.74e2  M=21.608 μB ∫|m|=23.056 μB
SCF iter   2: dr2=6.95e1  M=23.031 μB ∫|m|=24.146 μB
SCF iter   9: dr2=7.40e-3  M=24.000 μB ∫|m|=25.928 μB
SCF iter  17: F=-165838.767733 eV  dr2=8.82e-7  M=18.000 μB ∫|m|=19.646 μB
SCF converged after 17 iterations
Magnetization: 18.0000 μB (269.0000 up, 251.0000 down)
Absolute magnetization: 19.7476 μB (∫|ρ↑−ρ↓|, with the PAW one-centre terms)
E sigma→0 (E₀):  -165838.767407 eV

Our DFT code, spin-polarised r²SCAN+U with U in eV of Mo 3.42, polymorph F2 (state F2-219), seeded moments: last state (some lines and columns)
Crystal: 60 atoms, lattice volume = 768.459 Å³
Starting moments: Σ|m| = 11.43 μB on 12 of 60 sites
SCF iter   1: dr2=1.72e2  M=9.674 μB ∫|m|=11.172 μB
SCF iter   2: dr2=4.96e1  M=11.791 μB ∫|m|=13.055 μB
SCF iter  12: F=-165840.749389 eV  dr2=6.22e-4  M=12.000 μB ∫|m|=14.047 μB
SCF iter  22: F=-165840.771308 eV  dr2=6.43e-6  M=12.000 μB ∫|m|=13.348 μB
SCF converged after 22 iterations
Magnetization: 12.0000 μB (266.0000 up, 254.0000 down)
Absolute magnetization: 13.4376 μB (∫|ρ↑−ρ↓|, with the PAW one-centre terms)
E sigma→0 (E₀):  -165840.771308 eV
